# A search for the full decomposition for S13: RbCu2BO3

Its self-consistent runs, the preliminary ones and those for corrections included. Energies and band edges depend on the cutoff and k-points, and different programs and functionals share no zero
| Program | Functional | Cutoff (eV) | Cell | Å³/atom | k-points | Energy (eV) | Pressure (GPa) | Largest force (eV/Å) |
| --- | --- | --- | --- | --- | --- | --- | --- | --- |
| VASP | r2scan+rvv10 (spin) | 500 | Cu2O2 | 10.677 | 42 | −35.73753 |  | 0.0055 |
| VASP | r2scan+rvv10 (spin) | 600 | Cu2O2 | 10.638 | 57 | −35.72753 | −0.045 | 0.0028 |
| VASP | r2scan+rvv10 | 500 | Cu2O2 | 10.638 | 86 | −35.61277 |  | 0.0047 |
| VASP | r2scan+rvv10 (spin) | 500 | Cu2O2 | 10.638 | 86 | −35.73979 |  | 0.0046 |
| VASP | r2scan+rvv10 (spin) | 500 | Cu2O2 | 10.638 | 86 | −35.78829 |  | 0.0045 |
| VASP | r2scan+rvv10 (spin) | 500 | Cu4O4 | 10.638 | 48 | −71.57900 |  | 0.0021 |
| VASP | r2scan+rvv10 (spin) | 500 | Cu4O4 | 10.638 | 48 | −71.57279 |  | 0.0023 |
| VASP | r2scan+rvv10 (spin) | 500 | Cu4O4 | 10.638 | 50 | −71.60524 |  | 0.1669 |
| VASP | r2scan+rvv10 (spin) | 500 | Cu2O2 | 10.638 | 95 | −35.73916 |  | 0.0037 |
| VASP | r2scan+rvv10 (spin) | 500 | Cu8O8 | 10.638 | 24 | −143.19533 |  | 0.0030 |
| VASP | r2scan+rvv10 (spin) | 500 | Cu4O4 | 10.638 | 44 | −71.63940 |  | 0.0031 |
| VASP | r2scan+rvv10 (spin) | 500 | Cu2O2 | 10.638 | 88 | −35.73870 |  | 0.0046 |
| VASP | r2scan+rvv10 (spin) | 600 | Cu4O4 | 10.655 | 21 | −71.61344 | 0.155 | 0.0060 |
| VASP | r2scan+rvv10 | 600 | Cu2O2 | 10.624 | 57 | −35.60778 | −0.083 | 0.0118 |
| VASP | r2scan+rvv10 (spin) | 600 | Cu4O4 | 10.655 | 58 | −71.61342 | −0.013 | 0.0072 |
| VASP | r2scan+rvv10 | 600 | Cu2O2 | 10.624 | 694 | −35.60685 | −0.086 | 0.0123 |
| VASP | r2scan+rvv10 (spin) | 500 | Rb6B6O12 | 16.156 | 6 | −267.52810 |  | 0.0870 |
| VASP | r2scan+rvv10 | 600 | Rb6B6O12 | 15.661 | 4 | −267.56928 | 0.025 | 0.0050 |
| VASP | r2scan+rvv10 | 600 | Rb6B6O12 | 15.661 | 13 | −267.57117 | 0.015 | 0.0049 |
| VASP | r2scan+rvv10 (spin) | 500 | Rb1B6 | 11.036 | 8 | −59.79322 |  | 0.1053 |
| VASP | r2scan+rvv10 | 600 | Rb1B6 | 11.009 | 10 | −59.89652 | 0.025 | 0.0113 |
| VASP | r2scan+rvv10 | 600 | Rb1B6 | 11.009 | 40 | −59.89188 | −0.001 | 0.0020 |
